# A search for the first reaction for S354: Cs7K6Rb7Tl7N9

Its self-consistent runs, the preliminary ones and those for corrections included. Energies and band edges depend on the cutoff and k-points, and different programs and functionals share no zero
| Program | Functional | Cutoff (eV) | Cell | Å³/atom | k-points | Energy (eV) | Pressure (GPa) | Largest force (eV/Å) |
| --- | --- | --- | --- | --- | --- | --- | --- | --- |
| VASP | r2scan+rvv10 (spin) | 500 | Cs1N2 | 24.504 | 17 | −45.07152 |  | 0.1983 |
| VASP | r2scan+rvv10 (spin) | 600 | Cs1N2 | 24.120 | 30 | −45.09608 | −0.010 | 0.0131 |
| VASP | r2scan+rvv10 (spin) | 600 | Cs1N2 | 24.117 | 30 | −45.09607 | −0.009 | 0.0129 |
| VASP | r2scan+rvv10 | 600 | Cs1N2 | 24.120 | 250 | −45.09243 | −0.037 | 0.0123 |
| VASP | r2scan+rvv10 (spin) | 500 | Cs12Tl12 | 48.691 | 5 | −951.09213 |  | 0.2250 |
| VASP | r2scan+rvv10 | 600 | Cs12Tl12 | 46.493 | 5 | −951.25205 | 0.006 | 0.0216 |
| VASP | r2scan+rvv10 | 600 | Cs12Tl12 | 46.493 | 8 | −951.22345 | −0.009 | 0.0246 |
| VASP | r2scan+rvv10 (spin) | 500 | K12Tl12 | 39.830 | 5 | −733.11582 |  | 0.0984 |
| VASP | r2scan+rvv10 | 600 | K12Tl12 | 38.493 | 5 | −733.22272 | 0.036 | 0.0086 |
| VASP | r2scan+rvv10 | 600 | K12Tl12 | 38.493 | 10 | −733.19667 | 0.027 | 0.0251 |
| VASP | r2scan+rvv10 (spin) | 500 | Rb12Tl12 | 44.359 | 5 | −825.49081 |  | 0.1629 |
| VASP | r2scan+rvv10 | 600 | Rb12Tl12 | 42.585 | 5 | −825.61455 | 0.021 | 0.0068 |
| VASP | r2scan+rvv10 | 600 | Rb12Tl12 | 42.585 | 8 | −825.56567 | 0.011 | 0.0192 |
| VASP | r2scan+rvv10 (spin) | 500 | Cs2K2N8 | 22.506 | 5 | −143.77656 |  | 0.4040 |
| VASP | r2scan+rvv10 (spin) | 600 | Cs2K2N8 | 21.880 | 8 | −143.85185 | −0.027 | 0.0079 |
| VASP | r2scan+rvv10 | 500 | Cs2K2N8 | 21.880 | 18 | −143.64476 |  | 0.2357 |
| VASP | r2scan+rvv10 (spin) | 500 | Cs2K2N8 | 21.880 | 18 | −143.81057 |  | 0.1076 |
| VASP | r2scan+rvv10 (spin) | 600 | Cs2K2N8 | 21.880 | 27 | −143.84713 | 0.009 | 0.0414 |
| VASP | r2scan+rvv10 | 600 | C1O2 | 650.000 | 1 | −25.19194 | −0.000 | 0.0065 |
| VASP | r2scan+rvv10 | 600 | C1O2 | 650.000 | 1 | −25.19194 | −0.000 | 0.0066 |
| VASP | r2scan+rvv10 (spin) | 500 | C4O8 | 17.268 | 4 | −101.83379 |  | 0.3835 |
| VASP | r2scan+rvv10 | 600 | C4O8 | 13.412 | 4 | −102.13509 | −0.075 | 0.0238 |
| VASP | r2scan+rvv10 | 600 | C4O8 | 13.446 | 4 | −102.13466 | −0.008 | 0.0006 |
| VASP | r2scan+rvv10 | 600 | C4O8 | 13.446 | 15 | −102.13500 | −0.185 | 0.0004 |
| VASP | r2scan+rvv10 (spin) | 500 | C4O8 | 14.733 | 6 | −102.00402 |  | 0.3249 |
| VASP | r2scan+rvv10 | 600 | C4O8 | 13.441 | 4 | −102.13432 | −0.038 | 0.0099 |
| VASP | r2scan+rvv10 | 600 | C4O8 | 13.441 | 15 | −102.13514 | −0.208 | 0.0097 |
| VASP | r2scan+rvv10 (spin) | 500 | C2O4 | 14.759 | 18 | −50.96311 |  | 0.3321 |
| VASP | r2scan+rvv10 | 600 | C2O4 | 13.429 | 15 | −51.01568 | −0.078 | 0.0307 |
| VASP | r2scan+rvv10 | 600 | C2O4 | 13.429 | 60 | −51.01582 | −0.232 | 0.0301 |
| VASP | r2scan+rvv10 (spin) | 500 | K2O1 | 21.466 | 8 | −25.73652 |  | 0.0000 |
| VASP | r2scan+rvv10 | 600 | K2O1 | 21.039 | 8 | −25.74049 | −0.046 | 0.0000 |
| VASP | r2scan+rvv10 | 600 | K2O1 | 21.039 | 20 | −25.74082 | −0.023 | 0.0000 |
| VASP | r2scan+rvv10 (spin) | 500 | Rb2C1N2 | 20.598 | 16 | −62.56437 |  | 0.0695 |
| VASP | r2scan+rvv10 | 600 | Rb2C1N2 | 20.162 | 12 | −62.58329 | 0.006 | 0.0126 |
| VASP | r2scan+rvv10 | 600 | Rb2C1N2 | 20.162 | 57 | −62.58327 | −0.021 | 0.0127 |
| VASP | r2scan+rvv10 (spin) | 500 | Cs8Tl8O1 | 44.119 | 4 | −643.19663 |  | 0.1844 |
| VASP | r2scan+rvv10 | 600 | Cs8Tl8O1 | 42.675 | 4 | −643.25222 | −0.007 | 0.0191 |
| VASP | r2scan+rvv10 | 600 | Cs8Tl8O1 | 42.675 | 8 | −643.34417 | −0.037 | 0.0296 |
| VASP | r2scan+rvv10 (spin) | 500 | Rb8Tl8O1 | 39.954 | 4 | −559.26609 |  | 0.1998 |
| VASP | r2scan+rvv10 | 600 | Rb8Tl8O1 | 39.041 | 4 | −559.33638 | 0.000 | 0.0029 |
| VASP | r2scan+rvv10 | 600 | Rb8Tl8O1 | 39.041 | 8 | −559.32728 | −0.008 | 0.0063 |
| VASP | r2scan+rvv10 (spin) | 500 | Rb16Tl22 | 42.372 | 2 | −1417.95502 |  | 0.2188 |
| VASP | r2scan+rvv10 | 600 | Rb16Tl22 | 41.845 | 2 | −1418.08776 | 0.008 | 0.0149 |
| VASP | r2scan+rvv10 | 600 | Rb16Tl22 | 41.845 | 4 | −1418.03205 | 0.008 | 0.0463 |
| VASP | r2scan+rvv10 | 600 | Rb16Tl22 | 41.845 | 8 | −1417.98176 | 0.003 | 0.0373 |
| VASP | r2scan+rvv10 (spin) | 500 | K2C1N2 | 17.925 | 24 | −47.31213 |  | 0.1723 |
| VASP | r2scan+rvv10 | 600 | K2C1N2 | 17.466 | 14 | −47.33530 | 0.001 | 0.0089 |
| VASP | r2scan+rvv10 | 600 | K2C1N2 | 17.466 | 78 | −47.33538 | −0.002 | 0.0089 |
| VASP | r2scan+rvv10 (spin) | 500 | Cs12Tl6O3 | 40.920 | 3 | −661.35318 |  | 0.0644 |
| VASP | r2scan+rvv10 (spin) | 600 | Cs12Tl6O3 | 39.301 | 6 | −661.41942 | 0.036 | 0.0073 |
| VASP | r2scan+rvv10 | 500 | Cs12Tl6O3 | 39.301 | 10 | −661.35730 |  | 0.0557 |
| VASP | r2scan+rvv10 (spin) | 500 | Cs12Tl6O3 | 39.301 | 10 | −661.41767 |  | 0.0112 |
| VASP | r2scan+rvv10 (spin) | 600 | Cs12Tl6O3 | 39.301 | 13 | −661.42261 | 0.037 | 0.0101 |
| VASP | r2scan+rvv10 (spin) | 500 | K1Rb1N4 | 20.228 | 18 | −61.42690 |  | 0.1767 |
| VASP | r2scan+rvv10 | 600 | K1Rb1N4 | 18.591 | 21 | −61.47591 | −0.015 | 0.0168 |
| VASP | r2scan+rvv10 | 600 | K1Rb1N4 | 18.817 | 24 | −61.47746 | 0.015 | 0.0169 |
| VASP | r2scan+rvv10 | 600 | K1Rb1N4 | 18.817 | 101 | −61.47025 | −0.013 | 0.0310 |
| VASP | r2scan+rvv10 (spin) | 500 | Rb20Tl12O4 | 37.944 | 4 | −989.14041 |  | 0.1941 |
| VASP | r2scan+rvv10 | 600 | Rb20Tl12O4 | 36.200 | 4 | −989.35537 | 0.000 | 0.0197 |
| VASP | r2scan+rvv10 | 600 | Rb20Tl12O4 | 36.200 | 9 | −989.53792 | 0.005 | 0.0297 |
